# Phonons of S1 in DFT: Ba2AuF7

Calculated with VASP (r²SCAN+rVV10) and phonopy.

## The displacements

| Run | Atom | Displacement (Å) | Energy above the undisplaced cell (meV) | Restoring force over displacement (eV/Å²) | Electronic steps |
| --- | --- | --- | --- | --- | --- |
| 1 | F 1 | 0.0150 −0.0132 0.0000 | 0.69 | 3.459 | 11 |
| 2 | F 1 | −0.0166 −0.0043 0.0104 | 1.02 | 5.012 | 11 |
| 3 | F 1 | −0.0122 −0.0124 −0.0099 | 0.57 | 2.811 | 11 |
| 4 | F 6 | 0.0150 −0.0132 0.0000 | 0.89 | 4.438 | 11 |
| 5 | F 6 | −0.0166 −0.0043 0.0104 | 0.89 | 4.335 | 10 |
| 6 | F 6 | −0.0122 −0.0124 −0.0099 | 0.89 | 4.391 | 11 |
| 7 | F 11 | 0.0150 −0.0132 0.0000 | 0.60 | 2.638 | 11 |
| 8 | F 11 | −0.0166 −0.0043 0.0104 | 0.49 | 2.787 | 15 |
| 9 | F 11 | −0.0122 −0.0124 −0.0099 | 0.69 | 3.533 | 11 |
| 10 | F 26 | 0.0150 −0.0132 0.0000 | 0.61 | 3.262 | 10 |
| 11 | F 26 | −0.0166 −0.0043 0.0104 | 0.85 | 4.477 | 11 |
| 12 | F 26 | −0.0122 −0.0124 −0.0099 | 4.12 | 21.259 | 11 |
| 13 | F 36 | 0.0150 −0.0132 0.0000 | 3.32 | 16.254 | 11 |
| 14 | F 36 | −0.0166 −0.0043 0.0104 | 0.67 | 3.205 | 11 |
| 15 | F 36 | −0.0122 −0.0124 −0.0099 | 0.77 | 3.654 | 11 |
| 16 | F 46 | 0.0150 −0.0132 0.0000 | 3.17 | 16.401 | 11 |
| 17 | F 46 | −0.0166 −0.0043 0.0104 | 0.51 | 2.491 | 11 |
| 18 | F 46 | −0.0122 −0.0124 −0.0099 | 0.74 | 3.824 | 11 |
| 19 | F 61 | 0.0150 −0.0132 0.0000 | 0.72 | 3.672 | 11 |
| 20 | F 61 | −0.0166 −0.0043 0.0104 | 0.98 | 5.164 | 11 |
| 21 | F 61 | −0.0122 −0.0124 −0.0099 | 4.40 | 22.814 | 12 |
| 22 | Ba 71 | 0.0150 −0.0132 0.0000 | 1.42 | 7.003 | 40 |
| 23 | Ba 71 | −0.0166 −0.0043 0.0104 | 1.60 | 8.092 | 40 |
| 24 | Ba 71 | −0.0122 −0.0124 −0.0099 | 1.42 | 6.953 | 10 |
| 25 | Ba 76 | 0.0150 −0.0132 0.0000 | 1.42 | 7.159 | 11 |
| 26 | Ba 76 | −0.0166 −0.0043 0.0104 | 1.53 | 7.662 | 11 |
| 27 | Ba 76 | −0.0122 −0.0124 −0.0099 | 1.47 | 7.194 | 12 |
| 28 | Au 91 | 0.0150 −0.0132 0.0000 | 7.66 | 38.160 | 11 |
| 29 | Au 91 | −0.0166 −0.0043 0.0104 | 2.70 | 13.628 | 12 |
| 30 | Au 91 | −0.0122 −0.0124 −0.0099 | 9.87 | 49.446 | 11 |
| 31 | F 1 | −0.0150 0.0132 −0.0000 | 0.71 | 3.434 | 10 |
| 32 | F 1 | 0.0166 0.0043 −0.0104 | 0.99 | 5.037 | 11 |
| 33 | F 1 | 0.0122 0.0124 0.0099 | 0.55 | 2.795 | 11 |
| 34 | F 6 | −0.0150 0.0132 −0.0000 | 0.88 | 4.376 | 11 |
| 35 | F 6 | 0.0166 0.0043 −0.0104 | 0.83 | 4.240 | 11 |
| 36 | F 6 | 0.0122 0.0124 0.0099 | 0.91 | 4.530 | 11 |
| 37 | F 11 | −0.0150 0.0132 −0.0000 | 0.47 | 2.764 | 12 |
| 38 | F 11 | 0.0166 0.0043 −0.0104 | 0.62 | 2.779 | 11 |
| 39 | F 11 | 0.0122 0.0124 0.0099 | 0.73 | 3.579 | 11 |
| 40 | F 26 | −0.0150 0.0132 −0.0000 | 0.69 | 3.223 | 10 |
| 41 | F 26 | 0.0166 0.0043 −0.0104 | 0.98 | 4.607 | 11 |
| 42 | F 26 | 0.0122 0.0124 0.0099 | 3.93 | 18.990 | 11 |
| 43 | F 36 | −0.0150 0.0132 −0.0000 | 3.44 | 17.594 | 11 |
| 44 | F 36 | 0.0166 0.0043 −0.0104 | 0.62 | 3.223 | 10 |
| 45 | F 36 | 0.0122 0.0124 0.0099 | 0.70 | 3.708 | 11 |
| 46 | F 46 | −0.0150 0.0132 −0.0000 | 3.13 | 15.098 | 11 |
| 47 | F 46 | 0.0166 0.0043 −0.0104 | 0.50 | 2.505 | 11 |
| 48 | F 46 | 0.0122 0.0124 0.0099 | 0.78 | 3.718 | 11 |
| 49 | F 61 | −0.0150 0.0132 −0.0000 | 0.78 | 3.701 | 10 |
| 50 | F 61 | 0.0166 0.0043 −0.0104 | 1.10 | 5.201 | 10 |
| 51 | F 61 | 0.0122 0.0124 0.0099 | 4.23 | 20.414 | 11 |
| 52 | Ba 71 | −0.0150 0.0132 −0.0000 | 1.37 | 6.942 | 40 |
| 53 | Ba 71 | 0.0166 0.0043 −0.0104 | 1.65 | 8.214 | 40 |
| 54 | Ba 71 | 0.0122 0.0124 0.0099 | 1.37 | 7.008 | 11 |
| 55 | Ba 76 | −0.0150 0.0132 −0.0000 | 1.42 | 7.032 | 11 |
| 56 | Ba 76 | 0.0166 0.0043 −0.0104 | 1.57 | 7.820 | 14 |
| 57 | Ba 76 | 0.0122 0.0124 0.0099 | 1.46 | 7.428 | 12 |
| 58 | Au 91 | −0.0150 0.0132 −0.0000 | 7.62 | 38.266 | 11 |
| 59 | Au 91 | 0.0166 0.0043 −0.0104 | 2.75 | 13.637 | 11 |
| 60 | Au 91 | 0.0122 0.0124 0.0099 | 9.87 | 49.309 | 11 |

## The run that the report quotes

```
DAV:   5    -0.154444135002E+04   -0.27711E-04   -0.15136E-02  1912   0.470E-01    0.332E-01
DAV:   6    -0.154444096362E+04    0.38640E-03   -0.26514E-03  1992   0.191E-01    0.167E-01
DAV:   7    -0.154444085562E+04    0.10800E-03   -0.43318E-04  1952   0.130E-01    0.576E-02
DAV:   8    -0.154444082166E+04    0.33958E-04   -0.16203E-04  1720   0.446E-02    0.289E-02
DAV:   9    -0.154444080931E+04    0.12350E-04   -0.60482E-05  1648   0.254E-02    0.156E-02
DAV:  10    -0.154444080357E+04    0.57461E-05   -0.12917E-05  1080   0.207E-02    0.952E-03
DAV:  11    -0.154444080419E+04   -0.62534E-06   -0.18934E-05  1120   0.171E-02
   1 F= -.15444408E+04 E0= -.15444408E+04  d E =-.482747E-34
```

```
  FREE ENERGIE OF THE ION-ELECTRON SYSTEM (eV)
  ---------------------------------------------------
  free  energy   TOTEN  =     -1544.44080419 eV

  energy  without entropy=    -1544.44080419  energy(sigma->0) =    -1544.44080419
 POSITION                                       TOTAL-FORCE (eV/Angst)
 -----------------------------------------------------------------------------------
     -7.73623     -8.13017     -2.11482         0.010625      0.005230      0.000066
      1.47298    -10.84022     -2.10290         0.005785     -0.002664      0.000497
     -8.88809     -8.13017      4.37697         0.000522      0.001020     -0.000637
      0.32113    -10.84022      4.38889         0.001494     -0.000096      0.001241
     -7.73623    -13.55028     -2.11482         0.000626      0.000514      0.001197
     -9.20921    -14.90429     -0.01192         0.000323     -0.000184     -0.001174
     -9.20921     -9.48418     -0.01192         0.001469      0.001515     -0.001918
      0.00000    -12.19424     -0.00000         0.004555     -0.003262     -0.001721
      0.00000     -6.77412     -0.00000         0.001440      0.002561     -0.002094
     -0.00000     -1.35401     -0.00000         0.001600      0.001603      0.001595
     -0.71297     -8.13017     -2.48758         0.001754      0.004754     -0.003732
    -11.07405     -5.42012      3.99228        -0.003022      0.001198      0.002286
     -1.86483     -8.13017      4.00420        -0.003272      0.000875      0.003865
     -9.92219    -10.84023     -2.49951        -0.003755      0.002288      0.000638
     -0.71297    -13.55029     -2.48758         0.001096     -0.002171      0.001872
      1.86483    -13.55028     -4.00420         0.007836     -0.005668      0.001773
     -8.49624    -10.84022      2.47566         0.004365     -0.001022     -0.001111
     -8.49624     -5.42011      2.47566         0.003432     -0.001777     -0.002087
      0.71297     -8.13017      2.48758         0.005576     -0.001653      0.000739
     -7.34438    -10.84022     -4.01613         0.001935      0.000858     -0.001640
    -10.68220     -8.13017      2.09097        -0.001837     -0.000008     -0.001154
     -1.47298    -10.84023      2.10290         0.001247     -0.001967      0.003508
     -1.47298     -5.42012      2.10290        -0.001815      0.001851     -0.000437
     -9.53034     -8.13017     -4.40081         0.001288      0.000037      0.000471
     -0.32113    -10.84023     -4.38889         0.001691     -0.001330     -0.002852
     -3.22375     -6.79595     -0.61528        -0.033517      0.061038      0.003684
      5.98546     -9.50600     -0.60336        -0.002769     -0.006380      0.000740
    -12.43297    -14.92612     -0.62721        -0.001834     -0.004765      0.001307
    -12.43297     -9.50600     -0.62721        -0.001554     -0.004440      0.001474
     -3.22375    -12.21606     -0.61528        -0.003366     -0.010588      0.001353
    -15.19467     -9.46439      0.59144         0.000796      0.004289      0.000325
     -5.98546    -12.17445      0.60336         0.000186      0.003772     -0.001233
     -5.98546     -6.75434      0.60336        -0.000548      0.003159     -0.006987
      3.22375     -9.46439      0.61528         0.002094      0.004754     -0.001282
      3.22375     -4.04428      0.61528         0.000562      0.003173     -0.002739
     -2.82265     -6.76063     -3.94181        -0.005160      0.004168      0.001370
     -3.97451    -12.18074      2.54997         0.000590      0.001205      0.000646
     -3.97451     -6.76063      2.54997        -0.002259      0.005168     -0.000703
     -3.97451     -1.34051      2.54997         0.000616      0.001902     -0.000638
     -2.82265    -12.18074     -3.94181        -0.000163      0.002669     -0.001802
     -5.23470     -6.78966     -2.56190        -0.201255      0.262685     -0.163766
     -6.38656    -12.20977      3.92989         0.001132     -0.004338      0.001415
     -6.38656     -6.78966      3.92989        -0.000236     -0.002864     -0.000446
     -5.23470    -17.62988     -2.56190         0.000261     -0.002485      0.001212
     -5.23470    -12.20977     -2.56190        -0.000703     -0.003177     -0.000529
     -5.98546    -14.92611      0.60336         0.002842     -0.005313      0.001483
     -5.98546     -9.50600      0.60336        -0.001002     -0.000915      0.001587
     -5.98546     -4.08588      0.60336         0.002950     -0.003283     -0.001017
      3.22375     -6.79594      0.61528         0.002814     -0.004187      0.000755
    -15.19467    -12.21605      0.59144         0.001279     -0.000232      0.001046
     -3.22375     -9.46440     -0.61528        -0.173967      0.225910     -0.134251
     -3.22375     -4.04428     -0.61528        -0.003256      0.003610     -0.000395
      5.98546     -6.75434     -0.60336        -0.003195      0.002278     -0.001295
    -12.43297    -12.17445     -0.62721        -0.002322      0.003936     -0.001042
     -3.22375    -14.88451     -0.61528        -0.002240      0.000812      0.000204
     -9.20921    -17.61639     -0.01192         0.000679     -0.001029      0.003435
     -9.20921    -12.19627     -0.01192        -0.000077     -0.000421      0.001204
     -9.20921     -6.77616     -0.01192         0.002538     -0.000588     -0.000470
     -0.00000     -9.48622     -0.00000         0.004656     -0.000609      0.002401
      0.00000     -4.06610     -0.00000        -0.000509      0.000354      0.001712
     -2.82265     -9.49971     -3.94181        -0.005073     -0.005081     -0.003449
    -13.18372     -6.78966      2.53805        -0.004155     -0.005917      0.000688
     -3.97451     -9.49971      2.54997        -0.003587     -0.005028      0.002098
     -3.97451     -4.07960      2.54997        -0.003894     -0.005767     -0.000348
     -2.82265    -14.91983     -3.94181        -0.002016     -0.004926      0.000060
      3.97451    -12.18074     -2.54997         0.000982     -0.001560     -0.001406
     -6.38656     -9.47068      3.92989         0.002603      0.004770     -0.000201
     -6.38656     -4.05057      3.92989         0.002831      0.004467     -0.000232
     -5.23470    -14.89080     -2.56190         0.001012      0.002641     -0.002099
     -5.23470     -9.47068     -2.56190        -0.028835      0.073790      0.003443
    -10.92220    -10.84023      1.40756        -0.002376     -0.001677      0.005439
     -1.71298    -13.55028      1.41949        -0.003127      0.005293      0.000170
     -1.71298     -8.13017      1.41949        -0.011139     -0.008975     -0.014337
     -1.71298     -2.71006      1.41949        -0.000708     -0.000234      0.001526
     -0.56113    -13.55028     -5.07230        -0.005302      0.003710      0.000406
     -1.13879     -5.42011     -1.91997         0.002906     -0.004425      0.002643
     -2.29065    -10.84022      4.57182        -0.001760      0.000835     -0.003161
    -10.34801    -13.55028     -1.93189        -0.000498     -0.001338      0.001257
    -10.34801     -8.13017     -1.93189        -0.005851     -0.000338      0.001623
     -1.13879    -10.84022     -1.91997        -0.021570      0.014693      0.008341
     -7.49623     -5.42011     -1.43141        -0.018597      0.013080      0.004797
      1.71298     -8.13017     -1.41949        -0.002862     -0.001728     -0.000687
     -8.64809     -5.42011      5.06038         0.002261     -0.002030     -0.001101
     -7.49623    -16.26034     -1.43141         0.000837     -0.000221     -0.005161
     -7.49623    -10.84023     -1.43141         0.004894     -0.005664     -0.000085
     -6.91856     -8.13017     -4.58374        -0.008519     -0.009528     -0.016315
     -8.07042    -13.55028      1.90804        -0.000624      0.004509     -0.002292
     -8.07042     -8.13017      1.90804         0.000236     -0.002205      0.001848
      1.13879    -10.84023      1.91997        -0.002305      0.002866     -0.002277
      1.13879     -5.42012      1.91997         0.001653     -0.000834     -0.001275
     -4.25369     -8.11694     -1.59844         0.457589     -0.636033      0.307239
      4.97051    -10.84023     -1.58650         0.001479      0.007655      0.002015
     -5.39056     -8.13017      4.89337        -0.000676     -0.000526      0.000074
    -13.44791    -10.84023     -1.61034        -0.001269     -0.000075     -0.000000
     -4.23870    -13.55028     -1.59842         0.001934      0.007347      0.001964
    -14.17973     -8.13017      1.57457         0.005213      0.005237     -0.007507
     -4.97051    -10.84022      1.58650         0.006890      0.004413     -0.005502
     -4.97051     -5.42011      1.58650         0.006224      0.003435      0.007750
      4.23870     -8.13017      1.59842        -0.000037      0.000569     -0.000649
     -3.81866    -10.84022     -4.90529         0.006211      0.003034      0.006751
 -----------------------------------------------------------------------------------
    total drift:                                0.000203      0.000597     -0.000113
```

## Frequencies at the wave vectors that the supercell holds, in THz

(0.200, 0.400, 0.200): 1.07 1.58 1.60 1.63 1.67 1.75 1.98 2.10 2.36 2.48 2.58 2.62 2.79 3.13 3.29 3.35 3.47 3.57 3.66 3.78 3.91 4.24 4.39 4.60 4.82 4.97 5.18 5.53 5.64 5.77 5.94 6.18 6.56 6.65 6.75 6.81 6.91 7.12 7.28 7.48 7.53 7.63 7.83 8.00 8.22 8.28 8.53 8.62 9.09 9.54 10.10 10.59 16.28 16.29 16.99 17.22 17.61 17.69 17.97 18.22

(−0.400, 0.200, −0.400): 1.36 1.47 1.62 1.73 1.94 1.99 2.20 2.28 2.50 2.61 2.79 2.82 2.92 3.19 3.39 3.71 3.76 3.82 3.87 4.06 4.12 4.25 4.55 4.74 4.90 5.02 5.31 5.42 5.73 5.91 6.32 6.41 6.47 6.63 6.72 6.85 7.13 7.22 7.33 7.42 7.65 7.76 7.89 7.93 8.04 8.07 8.37 8.45 9.03 9.29 9.85 10.00 16.48 16.53 16.88 17.02 17.59 17.70 18.09 18.14

Further known sources of error: the phonons' missing dipole–dipole term.
